# A search for the easiest hydrolysis for S1: Rb3Cu2SeBr3

Its self-consistent runs, the preliminary ones and those for corrections included. Energies and band edges depend on the cutoff and k-points, and different programs and functionals share no zero
| Program | Functional | Cutoff (eV) | Cell | Å³/atom | k-points | Energy (eV) | Pressure (GPa) | Largest force (eV/Å) |
| --- | --- | --- | --- | --- | --- | --- | --- | --- |
| VASP | r2scan+rvv10 (spin) | 500 | Rb1Br1 | 35.125 | 10 | −32.89700 |  | 0.0000 |
| VASP | r2scan+rvv10 | 600 | Rb1Br1 | 33.980 | 8 | −32.90203 | 0.019 | 0.0000 |
| VASP | r2scan+rvv10 | 600 | Rb1Br1 | 33.980 | 20 | −32.90230 | 0.028 | 0.0000 |
| VASP | r2scan+rvv10 (spin) | 500 | Cu6Se4 | 17.336 | 8 | −121.78538 |  | 0.0428 |
| VASP | r2scan+rvv10 (spin) | 600 | Cu6Se4 | 17.065 | 12 | −121.77541 | 0.052 | 0.0056 |
| VASP | r2scan+rvv10 | 500 | Cu6Se4 | 17.065 | 26 | −121.79115 |  | 0.0293 |
| VASP | r2scan+rvv10 (spin) | 500 | Cu6Se4 | 17.065 | 26 | −121.79847 |  | 0.0217 |
| VASP | r2scan+rvv10 (spin) | 600 | Cu6Se4 | 17.065 | 42 | −121.77270 | −0.038 | 0.0101 |
| VASP | r2scan+rvv10 (spin) | 500 | Rb1Br1 | 41.707 | 8 | −32.89345 |  | 0.0000 |
| VASP | r2scan+rvv10 | 600 | Rb1Br1 | 40.230 | 8 | −32.89887 | 0.018 | 0.0000 |
| VASP | r2scan+rvv10 | 600 | Rb1Br1 | 40.230 | 16 | −32.89905 | 0.025 | 0.0000 |
| VASP | r2scan+rvv10 | 600 | O1H2 | 650.000 | 1 | −15.06425 | −0.002 | 0.0013 |
| VASP | r2scan+rvv10 | 600 | O1H2 | 650.000 | 1 | −15.06426 | −0.002 | 0.0012 |
| VASP | r2scan+rvv10 | 600 | H1Br1 | 975.000 | 1 | −16.70240 | −0.000 | 0.0005 |
| VASP | r2scan+rvv10 (spin) | 500 | Rb1Cu2Se2 | 22.319 | 12 | −68.54665 |  | 0.0454 |
| VASP | r2scan+rvv10 | 600 | Rb1Cu2Se2 | 22.044 | 12 | −68.52213 | 0.019 | 0.0035 |
| VASP | r2scan+rvv10 (spin) | 500 | Rb1Cu2Se2 | 22.044 | 30 | −68.53529 |  | 0.0605 |
| VASP | r2scan+rvv10 | 500 | Rb1Cu2Se2 | 22.044 | 30 | −68.53529 |  | 0.0597 |
| VASP | r2scan+rvv10 | 600 | Rb1Cu2Se2 | 22.044 | 48 | −68.53010 | −0.044 | 0.0588 |
